# Local structure and the atoms' vibrations: Na4MnSiPt2Pb4CSeF36, polymorph S167

The nominal charges in Na4MnSiPt2Pb4CSeF36 are Na +1, Mn +4, Si +4, Pt +4, Pb +2, C +4, Se +4 and F -1.

Local structure and the atoms' vibrations of polymorph S167: near contacts, from the learned potential's harmonic phonons
| Pair | Contacts in the primitive cell | Mean length (Å) | Static variance (Å²) | Thermal σ² at 20 K (Å²) | At 300 K | Range of lengths (Å) | Range of σ² at 300 K |
| --- | --- | --- | --- | --- | --- | --- | --- |
| C–F | 4 | 1.316 | 0.0000 | 0.0019 | 0.0020 | 1.311 to 1.323 | 0.0019 to 0.0021 |
| Na–F | 21 | 2.343 | 0.0079 | 0.0082 | 0.0282 | 2.229 to 2.555 | 0.0121 to 0.0736 |
| Si–F | 6 | 1.688 | 0.0008 | 0.0023 | 0.0028 | 1.650 to 1.721 | 0.0023 to 0.0033 |
| Mn–F | 6 | 1.809 | 0.0004 | 0.0021 | 0.0025 | 1.771 to 1.839 | 0.0022 to 0.0028 |
| Se–F from 1.70 Å | 4 | 1.769 | 0.0029 | 0.0020 | 0.0027 | 1.702 to 1.835 | 0.0018 to 0.0038 |
| Se–F from 2.14 Å | 1 | 2.137 | 0.0000 | 0.0055 | 0.0249 | 2.137 to 2.137 | 0.0249 to 0.0249 |
| Pt–F | 12 | 1.929 | 0.0002 | 0.0017 | 0.0020 | 1.897 to 1.964 | 0.0017 to 0.0022 |
| Pb–F | 30 | 2.593 | 0.0560 | 0.0054 | 0.0244 | 2.188 to 2.930 | 0.0043 to 0.0690 |

The atoms' vibrations in S167, where β is the reduced partition function ratio for a nominal isotope one unit heavier than the element's mean mass
| Element | Kinetic energy at 300 K (meV) | Mean force constant (N/m) | 1000 ln β per mass unit at 300 K | At 600 K |
| --- | --- | --- | --- | --- |
| C | 104.43 | 937 | 195.19 | 63.84 |
| F | 48.71 | 169 | 19.21 | 5.24 |
| Na | 40.96 | 41 | 3.52 | 0.89 |
| Si | 63.65 | 658 | 33.08 | 9.36 |
| Mn | 52.59 | 680 | 9.55 | 2.61 |
| Se | 46.91 | 567 | 3.93 | 1.06 |
| Pt | 44.22 | 933 | 1.07 | 0.29 |
| Pb | 39.48 | 118 | 0.13 | 0.03 |

Limits and warnings
The motion is harmonic, so the peaks are symmetric. These values have no error bar of their own.
With the force constants interpolated between the supercell's own wave vectors, S167 has imaginary modes down to 0.70i THz, which are left out of any sum that meets them. At Γ, where nothing is interpolated, the lowest is 0.70i THz. So the structure may distort when cold, and values that hang on the lowest modes are unsure.
The potential has no spins, so magnetic order, its heat capacity and its coupling to the lattice are left out.
In S167 78% of the rms force at 300 K isn't harmonic, so its values at that temperature and above are rough.
For Na in S167 42% of the rms force isn't harmonic at 100 K, so that element's motion is rough from there.
No separate long-range electric term is added to the phonons, so the splitting of longitudinal from transverse optical modes is missing at Γ and rough near it.
The Na–F shell has no clear end, as the next distance after 2.555 Å is 2.769 Å.
The Pb–F shell has no clear end, as the next distance after 2.930 Å is 3.064 Å.

Wall time and hardware
The phonons, the pair distributions and the neutron spectra together, in the learned potential, for S167 (50 atoms in the cell): 40 s on one H100 and 20 CPU cores, both shared with up to five other calculations.
